# Thermoelectric transport: Ca9Ge4Kr5O27, polymorph S3

The bands are VASP's, in r²SCAN, with a Hubbard U where the polymorph has one.

The nominal charges in Ca9Ge4Kr5O27 are Ca +2, Ge +4, Kr +4 and O -2.

Flat bands
The holes and the electrons of S3 have a mass over 30, so a band's Seebeck coefficient doesn't apply to them.

Spins
No Hubbard term is added. The moments were started parallel, which needn't be the lowest order, with a net 8 μB. The cell ended with 6.0 μB, so some have changed size or turned. That state is kept at every temperature. That parts the two spins' edges by 645 meV for holes and 139 meV for electrons. Once heat disorders the moments both spins would count alike, which can double a band's effective density of states and add up to (k/e) ln 2 to the size of its Seebeck coefficient.

No power factor or zT
Neither is given for holes and electrons, since their scattering wasn't calculated.
